# Powder patterns and thermal motion: Cs5K5Rb6Tl5Au6Cl18F9, polymorph S7

DFT here is VASP in r²SCAN+rVV10.

The nominal charges in Cs5K5Rb6Tl5Au6Cl18F9 are Cs +1, K +1, Rb +1, Tl +1, Au +1, Cl -1 and F -1.

Conventional cell of polymorph S7 at 300 K, from DFT's static cell and the learned potential's expansion by zero-point and thermal motion together
| Space group | a (Å) | b | c | α (°) | β | γ |
| --- | --- | --- | --- | --- | --- | --- |
| P1 | 11.975 | 12.598 | 13.109 | 62.7 | 88.0 | 68.7 |

Its highest X-ray peaks from 2θ = 3.1° to 70°, simulated for a wavelength of 1.5406 Å and lines 0.12° wide, each given by the reflection that adds the most at its top, and how far the learned potential's own cell would shift that
| h k l | d (Å) | 2θ (°) | Peak's height (highest = 100) | Shift in 2θ (°) |
| --- | --- | --- | --- | --- |
| 0 0 1 | 11.505 | 7.68 | 79 | −0.02 |
| 0 1 1 | 10.599 | 8.34 | 100 | −0.08 |
| 1 −1 0 | 6.382 | 13.87 | 85 | −0.06 |
| −3 1 1 | 3.223 | 27.66 | 96 | −0.19 |
| 1 3 −1 | 3.138 | 28.42 | 77 | 0.06 |
| −1 2 4 | 3.071 | 29.05 | 73 | −0.25 |

Mean square displacements in S7 at 300 K, in the learned potential (Å²)
| F | Cl | K | Rb | Cs | Au | Tl |
| --- | --- | --- | --- | --- | --- | --- |
| 0.0413 | 0.0494 | 0.0355 | 0.0409 | 0.0388 | 0.0405 | 0.0383 |

Limits and warnings
Texture, absorption, anomalous scattering and diffuse scattering are left out.
In S7 46% of the rms force at 300 K isn't harmonic, so its values at that temperature and above are rough.
No separate long-range electric term is added to the phonons, so the splitting of longitudinal from transverse optical modes is missing at Γ and rough near it.
